# A search under pressure: HgXe2F6

DFT here is VASP in r²SCAN+rVV10.

P1 at 20 GPa, as DFT relaxed it:
Fmm2; a 6.562, b 13.707, c 5.226, α 90.0, β 90.0, γ 90.0
Hg 4a 0.000 0.000 0.997
Xe 8c 0.000 0.155 0.557
F 16e 0.304 0.161 0.560
F 8d 0.206 0.000 0.330
Hg has 4 F at 2.12–2.20 Å; Xe has 2 F at 2.00 Å.

VASP's OSZICAR for P1 at 20 GPa, and the stress from its OUTCAR, to which the script adds a correction for the finite basis (the Pulay stress):
       N       E                     dE             d eps       ncg     rms          rms(c)
DAV:   1    -0.118928466133E+03   -0.11893E+03   -0.24214E+00  6584   0.231E+01    0.164E+00
DAV:   2    -0.118907504795E+03    0.20961E-01   -0.16175E-01  7488   0.708E+00    0.915E-01
DAV:   3    -0.118906330011E+03    0.11748E-02   -0.24312E-02  8344   0.177E+00    0.609E-01
DAV:   4    -0.118906330743E+03   -0.73228E-06   -0.20413E-03  8144   0.562E-01    0.400E-01
DAV:   5    -0.118906332876E+03   -0.21329E-05   -0.57425E-04  7536   0.352E-01    0.349E-02
DAV:   6    -0.118906322984E+03    0.98925E-05   -0.64823E-05  7656   0.157E-01    0.127E-02
DAV:   7    -0.118906328582E+03   -0.55982E-05   -0.13805E-05  6192   0.270E-02    0.112E-02
DAV:   8    -0.118906329160E+03   -0.57801E-06   -0.85683E-07  3600   0.215E-02
   1 F= -.11890633E+03 E0= -.11890633E+03  d E =-.645019E-74
  in kB     197.82708   196.80927   196.88543     0.00000    -0.00000     0.00000
  external pressure =      197.17 kB  Pullay stress =        0.00 kB

P2 at 20 GPa, as DFT relaxed it:
Cm; a 5.211, b 6.560, c 20.775, α 90.0, β 97.2, γ 90.0
Hg 2a 0.674 0.000 0.892
Hg 2a 0.779 0.000 0.104
Hg 2a 0.010 0.000 0.559
Xe 2a 0.186 0.000 0.789
Xe 2a 0.622 0.000 0.663
Xe 2a 0.394 0.000 0.208
Xe 2a 0.288 0.000 0.998
Xe 2a 0.518 0.000 0.456
Xe 2a 0.945 0.000 0.332
F 4b 0.515 0.297 0.892
F 4b 0.689 0.804 0.785
F 4b 0.627 0.696 0.666
F 4b 0.402 0.304 0.211
F 4b 0.619 0.297 0.104
F 4b 0.797 0.195 0.998
F 4b 0.344 0.794 0.559
F 4b 0.522 0.304 0.452
F 4b 0.441 0.197 0.332
Hg has 4 F at 2.12–2.22 Å; Xe has 2 F at 1.99–2.00 Å.

VASP's OSZICAR for P2 at 20 GPa, and the stress from its OUTCAR, to which the script adds a correction for the finite basis (the Pulay stress):
       N       E                     dE             d eps       ncg     rms          rms(c)
DAV:   1    -0.356705765656E+03   -0.35671E+03   -0.51274E+00  5304   0.157E+01    0.221E+00
DAV:   2    -0.356674236316E+03    0.31529E-01   -0.33362E-01  5792   0.377E+00    0.157E+00
DAV:   3    -0.356667814711E+03    0.64216E-02   -0.92295E-02  6016   0.196E+00    0.777E-01
DAV:   4    -0.356668354043E+03   -0.53933E-03   -0.28468E-02  5768   0.146E+00    0.612E-01
DAV:   5    -0.356667972471E+03    0.38157E-03   -0.15949E-03  5696   0.250E-01    0.293E-01
DAV:   6    -0.356667470309E+03    0.50216E-03   -0.21299E-03  6008   0.340E-01    0.568E-02
DAV:   7    -0.356667514039E+03   -0.43730E-04   -0.30413E-04  5344   0.895E-02    0.304E-02
DAV:   8    -0.356667516609E+03   -0.25701E-05   -0.48857E-06  2872   0.235E-02
   1 F= -.35666752E+03 E0= -.35666752E+03  d E =-.107348E-32
  in kB     196.03269   197.48746   197.16752     0.00000    -0.00000     0.04030
  external pressure =      196.90 kB  Pullay stress =        0.00 kB

S1068 at 20 GPa, as DFT relaxed it:
Amm2; a 13.776, b 6.561, c 5.196, α 90.0, β 90.0, γ 90.0
Hg 4c 0.159 0.000 0.257
Xe 4c 0.314 0.000 0.693
Xe 2a 0.000 0.000 0.695
Xe 2b 0.500 0.000 0.202
F 8f 0.158 0.297 0.415
F 8f 0.319 0.304 0.687
F 4d 0.000 0.305 0.686
F 4e 0.500 0.803 0.706
Hg has 4 F at 2.12–2.22 Å; Xe has 2 F at 1.99–2.00 Å.

VASP's OSZICAR for S1068 at 20 GPa, and the stress from its OUTCAR, to which the script adds a correction for the finite basis (the Pulay stress):
       N       E                     dE             d eps       ncg     rms          rms(c)
DAV:   1    -0.237791909880E+03   -0.23779E+03   -0.34069E+00  7208   0.154E+01    0.182E+00
DAV:   2    -0.237769631988E+03    0.22278E-01   -0.22030E-01  8088   0.367E+00    0.129E+00
DAV:   3    -0.237765690761E+03    0.39412E-02   -0.58487E-02  8264   0.186E+00    0.642E-01
DAV:   4    -0.237766211478E+03   -0.52072E-03   -0.17637E-02  7896   0.139E+00    0.494E-01
DAV:   5    -0.237765827475E+03    0.38400E-03   -0.92557E-04  7752   0.245E-01    0.215E-01
DAV:   6    -0.237765541727E+03    0.28575E-03   -0.13263E-03  8152   0.323E-01    0.463E-02
DAV:   7    -0.237765568214E+03   -0.26487E-04   -0.17105E-04  7016   0.765E-02    0.270E-02
DAV:   8    -0.237765570614E+03   -0.23999E-05   -0.31111E-06  3952   0.224E-02
   1 F= -.23776557E+03 E0= -.23776557E+03  d E =-.769426E-38
  in kB     196.14645   196.30408   196.41373     0.00000     0.00000     0.00000
  external pressure =      196.29 kB  Pullay stress =        0.00 kB

XeF2 at 20 GPa, as DFT relaxed it:
I4/mmm; a 3.553, b 3.553, c 6.716, α 90.0, β 90.0, γ 90.0
Xe 2a 0.000 0.000 0.000
F 4e 0.000 0.000 0.704
Xe has 2 F at 1.99 Å.

VASP's OSZICAR for XeF2 at 20 GPa, and the stress from its OUTCAR, to which the script adds a correction for the finite basis (the Pulay stress):
       N       E                     dE             d eps       ncg     rms          rms(c)
DAV:   1    -0.302090342924E+02   -0.30209E+02   -0.48760E-01  2560   0.461E+00    0.585E-01
DAV:   2    -0.302041328965E+02    0.49014E-02   -0.33530E-02  3872   0.185E+00    0.220E-01
DAV:   3    -0.302043378260E+02   -0.20493E-03   -0.18551E-03  3056   0.301E-01    0.132E-01
DAV:   4    -0.302044174853E+02   -0.79659E-04   -0.41188E-04  3840   0.236E-01    0.330E-02
DAV:   5    -0.302044007520E+02    0.16733E-04   -0.14408E-04  3920   0.119E-01    0.945E-03
DAV:   6    -0.302044007759E+02   -0.23981E-07   -0.72757E-06  3264   0.276E-02
   1 F= -.30204401E+02 E0= -.30204401E+02  d E =-.232736E-23
  in kB     196.85127   196.85127   197.71668     0.00000    -0.00000    -0.00000
  external pressure =      197.14 kB  Pullay stress =        0.00 kB

HgF2 at 20 GPa, as DFT relaxed it:
Pnma; a 5.520, b 3.523, c 6.854, α 90.0, β 90.0, γ 90.0
Hg 4c 0.763 0.250 0.882
F 4c 0.346 0.250 0.934
F 4c 0.967 0.250 0.186
Hg has 9 F at 2.22–2.55 Å.

VASP's OSZICAR for HgF2 at 20 GPa, and the stress from its OUTCAR, to which the script adds a correction for the finite basis (the Pulay stress):
       N       E                     dE             d eps       ncg     rms          rms(c)
DAV:   1    -0.236049286058E+03   -0.23605E+03   -0.40901E+00  8680   0.254E+01    0.253E+00
DAV:   2    -0.235993990780E+03    0.55295E-01   -0.24837E-01  9112   0.890E+00    0.150E+00
DAV:   3    -0.235990961256E+03    0.30295E-02   -0.54206E-02  9600   0.230E+00    0.108E+00
DAV:   4    -0.235990888041E+03    0.73214E-04   -0.36534E-03  9864   0.926E-01    0.641E-01
DAV:   5    -0.235990718223E+03    0.16982E-03   -0.14836E-03  9616   0.489E-01    0.111E-01
DAV:   6    -0.235990723323E+03   -0.51000E-05   -0.90957E-05  8928   0.158E-01    0.399E-02
DAV:   7    -0.235990724479E+03   -0.11556E-05   -0.75979E-06  5088   0.313E-02
   1 F= -.23599072E+03 E0= -.23599072E+03  d E =-.229635E-64
  in kB     194.22398   194.91993   195.67313     0.00000     0.00000     0.00000
  external pressure =      194.94 kB  Pullay stress =        0.00 kB
